# A pull to the peak of the stress for F1-1: Mg5Zn8Sn5O4F28

Its self-consistent runs, the preliminary ones and those for corrections included. Energies and band edges depend on the cutoff and k-points, and different programs and functionals share no zero. A gap that is reported also takes in k-points off these meshes
| Program | Functional | Cutoff (eV) | Cell | Å³/atom | k-points | Energy (eV) | Band edges on its mesh (eV) | Pressure (GPa) | Largest force (eV/Å) |
| --- | --- | --- | --- | --- | --- | --- | --- | --- | --- |
| Our DFT code | r2scan+rvv10 | 500 | Mg5Zn8Sn5O4F28 | 12.740 | 12 | −91390.11860 | 5.9579 9.1394 | 0.000 | 0.0046 |
| Our DFT code | r2scan+rvv10 | 500 | Mg5Zn8Sn5O4F28 | 12.740 | 37 | −91390.11863 | 5.9555 9.1800 | 0.001 | 0.0046 |
| Our DFT code | r2scan+rvv10 | 500 | Mg5Zn8Sn5O4F28 | 12.796 | 14 | −91390.09917 | 5.8916 9.1320 | −0.290 | 0.0018 |
| Our DFT code | r2scan+rvv10 | 500 | Mg5Zn8Sn5O4F28 | 12.924 | 14 | −91390.08141 | 5.7522 8.9784 | −0.912 | 0.0008 |
| Our DFT code | r2scan+rvv10 | 500 | Mg5Zn8Sn5O4F28 | 12.924 | 14 | −91390.08302 | 5.7512 8.9940 | −0.791 | 0.0016 |
| Our DFT code | r2scan+rvv10 | 500 | Mg5Zn8Sn5O4F28 | 12.795 | 14 | −91390.09150 | 5.9031 9.1311 | −0.254 | 0.0012 |
| Our DFT code | r2scan+rvv10 | 500 | Mg5Zn8Sn5O4F28 | 12.795 | 14 | −91390.08584 | 5.8971 9.1270 | −0.311 | 0.0009 |
| Our DFT code | r2scan+rvv10 | 500 | Mg5Zn8Sn5O4F28 | 12.795 | 14 | −91390.09112 | 5.8872 9.1218 | −0.286 | 0.0019 |
| Our DFT code | r2scan+rvv10 | 500 | Mg5Zn8Sn5O4F28 | 12.797 | 14 | −91390.09983 | 5.8893 9.1182 | −0.317 | 0.0010 |
| Our DFT code | r2scan+rvv10 | 500 | Mg5Zn8Sn5O4F28 | 12.961 | 14 | −91389.83199 | 5.7039 8.8103 | −1.114 | 0.0020 |
| Our DFT code | r2scan+rvv10 | 500 | Mg5Zn8Sn5O4F28 | 12.978 | 14 | −91389.83243 | 5.6847 8.8043 | −1.178 | 0.0019 |
| Our DFT code | r2scan+rvv10 | 500 | Mg5Zn8Sn5O4F28 | 13.203 | 14 | −91389.08774 | 5.4583 8.4385 | −1.877 | 0.0099 |
| Our DFT code | r2scan+rvv10 | 500 | Mg5Zn8Sn5O4F28 | 13.222 | 14 | −91389.08817 | 5.4383 8.4323 | −1.961 | 0.0083 |
| Our DFT code | r2scan+rvv10 | 500 | Mg5Zn8Sn5O4F28 | 13.449 | 14 | −91388.18180 | 5.2646 8.1313 | −1.962 | 0.0044 |
| Our DFT code | r2scan+rvv10 | 500 | Mg5Zn8Sn5O4F28 | 13.452 | 14 | −91388.18227 | 5.2584 8.1357 | −1.969 | 0.0061 |
| Our DFT code | r2scan+rvv10 | 500 | Mg5Zn8Sn5O4F28 | 13.666 | 14 | −91387.32892 | 5.2423 7.8840 | −1.123 | 0.0044 |
| Our DFT code | r2scan+rvv10 | 500 | Mg5Zn8Sn5O4F28 | 13.805 | 14 | −91387.37443 | 5.1155 7.8328 | −1.331 | 0.0074 |
| Our DFT code | r2scan+rvv10 | 500 | Mg5Zn8Sn5O4F28 | 13.883 | 14 | −91387.38403 | 5.0363 7.7899 | −1.458 | 0.0032 |
| Our DFT code | r2scan+rvv10 | 500 | Mg5Zn8Sn5O4F28 | 13.561 | 14 | −91387.74331 | 5.1822 8.0037 | −1.871 | 0.0090 |
| Our DFT code | r2scan+rvv10 | 500 | Mg5Zn8Sn5O4F28 | 13.582 | 14 | −91387.74399 | 5.1638 7.9989 | −1.927 | 0.0073 |
